# A search for hops corrected by DFT for F2-1: K3AgSe2O6

Its self-consistent runs
| Program | Functional | Cutoff (eV) | Cell | Å³/atom | k-points | Energy (eV) | Pressure (GPa) | Largest force (eV/Å) |
| --- | --- | --- | --- | --- | --- | --- | --- | --- |
| VASP | r2scan+rvv10 (charge -1) | 600 | K17Ag6Se12O36 | 17.609 | 1 | −721.17469 | 1.136 | 0.2383 |
| VASP | r2scan+rvv10 (charge -1) | 600 | K17Ag6Se12O36 | 17.609 | 1 | −721.22179 | 0.836 | 0.0660 |
| VASP | r2scan+rvv10 (charge -1) | 600 | K17Ag6Se12O36 | 17.609 | 1 | −720.52441 | 1.595 | 0.3435 |
| VASP | r2scan+rvv10 (charge -1) | 600 | K17Ag6Se12O36 | 17.609 | 1 | −720.58523 | 1.236 | 0.0741 |
| VASP | r2scan+rvv10 (charge -1) | 600 | K17Ag6Se12O36 | 17.609 | 1 | −720.59379 | 1.235 | 0.0889 |
| VASP | r2scan+rvv10 (charge -1) | 600 | K17Ag6Se12O36 | 17.609 | 1 | −720.58644 | 1.606 | 0.2642 |
| VASP | r2scan+rvv10 (charge -1) | 600 | K17Ag6Se12O36 | 17.609 | 1 | −720.63381 | 1.279 | 0.0923 |
| VASP | r2scan+rvv10 (charge -1) | 600 | K17Ag6Se12O36 | 17.609 | 1 | −720.74586 | 1.334 | 0.2578 |
| VASP | r2scan+rvv10 (charge -1) | 600 | K17Ag6Se12O36 | 17.609 | 1 | −720.79045 | 0.987 | 0.0790 |
| VASP | r2scan+rvv10 (charge -1) | 600 | K17Ag6Se12O36 | 17.609 | 1 | −720.78413 | 1.255 | 0.4737 |
| VASP | r2scan+rvv10 (charge -1) | 600 | K17Ag6Se12O36 | 17.609 | 1 | −720.85122 | 0.985 | 0.0886 |
| VASP | r2scan+rvv10 (charge -1) | 600 | K17Ag6Se12O36 | 17.609 | 1 | −721.20307 | 1.274 | 0.3645 |
| VASP | r2scan+rvv10 (charge -1) | 600 | K17Ag6Se12O36 | 17.609 | 1 | −721.25989 | 0.996 | 0.0706 |
| VASP | r2scan+rvv10 (charge -1) | 600 | K17Ag6Se12O36 | 17.609 | 1 | −721.16101 | 1.124 | 0.2625 |
| VASP | r2scan+rvv10 (charge -1) | 600 | K17Ag6Se12O36 | 17.609 | 1 | −721.21343 | 0.815 | 0.0829 |
| VASP | r2scan+rvv10 (charge -1) | 600 | K17Ag6Se12O36 | 17.609 | 1 | −720.91772 | 1.421 | 0.3240 |
| VASP | r2scan+rvv10 (charge -1) | 600 | K17Ag6Se12O36 | 17.609 | 1 | −720.95971 | 1.149 | 0.0543 |
